# Thermoelectric transport: ZnSb12O19, polymorph S153

The nominal charges in ZnSb12O19 are Zn +2, Sb +3 and O -2.

Seebeck coefficient from the bands alone at 300 K, by net doping, for S153 with a gap of 4.12 eV, in μV/K (VASP, r²SCAN without spin–orbit coupling; BoltzTraP2; ± is the largest change with a tenth of the k-points left out)
| State | Carriers | 10¹⁸ per cm³ | 10¹⁹ | 10²⁰ | 10¹⁹, with the rate following the density of states |
| --- | --- | --- | --- | --- | --- |
| S153 | holes (too heavy for band transport) | +586 | +388 ± 1 | +195 | +346 |
| S153 | electrons | −513 | −315 ± 1 | −119 | −299 |

No power factor or zT
Neither is given for holes and electrons, since their scattering wasn't calculated.
